# A comparison of methods: LiSn2Pd2Cl9 (part 2 of 2)

The nominal charges in LiSn2Pd2Cl9 are Li +1, Sn +2, Pd +2 and Cl -1.

VASP's OUTCAR for polymorph S111, relaxed in r2SCAN+rVV10
  FREE ENERGIE OF THE ION-ELECTRON SYSTEM (eV)
  ---------------------------------------------------
  free  energy   TOTEN  =      -161.73703732 eV
  energy  without entropy=     -161.73703732  energy(sigma->0) =     -161.73703732
  in kB      -0.82622    -1.07041    -1.31213     0.00000    -0.00000     0.04097
  external pressure =       -1.07 kB  Pullay stress =        0.00 kB
 VOLUME and BASIS-vectors are now :
 -----------------------------------------------------------------------------
  energy-cutoff  :      600.00
  volume of cell :      338.83
      direct lattice vectors                 reciprocal lattice vectors
    -2.416472704  0.000000000  6.646488486    -0.000369425 -0.000000000  0.150321075
     4.967744983 -5.126343502  0.012208599     0.100559439 -0.097535407  0.036560530
     4.967744983  5.126343502  0.012208599     0.100559439  0.097535407  0.036560530
  length of vectors
     7.072138964  7.138489824  7.138489824     0.150321529  0.144782695  0.144782695

VASP's OUTCAR for SnPd3, relaxed in r2SCAN+D3(BJ)
  FREE ENERGIE OF THE ION-ELECTRON SYSTEM (eV)
  ---------------------------------------------------
  free  energy   TOTEN  =       -92.40363451 eV
  energy  without entropy=      -92.39998437  energy(sigma->0) =      -92.40180944
 Edisp (eV)   -1.20293
  in kB     -10.75104   -10.75104   -10.75104     0.00000     0.00000     0.00000
  external pressure =      -10.75 kB  Pullay stress =        0.00 kB
 VOLUME and BASIS-vectors are now :
 -----------------------------------------------------------------------------
  energy-cutoff  :      600.00
  volume of cell :       63.10
      direct lattice vectors                 reciprocal lattice vectors
     3.981209540  0.000000000  0.000000000     0.251179947  0.000000000  0.000000000
     0.000000000  3.981209540  0.000000000     0.000000000  0.251179947  0.000000000
     0.000000000  0.000000000  3.981209540     0.000000000  0.000000000  0.251179947
  length of vectors
     3.981209540  3.981209540  3.981209540     0.251179947  0.251179947  0.251179947

VASP's OUTCAR for SnPd3, relaxed in r2SCAN+D4
  FREE ENERGIE OF THE ION-ELECTRON SYSTEM (eV)
  ---------------------------------------------------
  free  energy   TOTEN  =       -91.91463174 eV
  energy  without entropy=      -91.91101993  energy(sigma->0) =      -91.91282584
  Edisp (eV):   -0.70665
  in kB     -10.91354   -10.91354   -10.91354    -0.00000    -0.00000    -0.00000
  external pressure =      -10.91 kB  Pullay stress =        0.00 kB
 VOLUME and BASIS-vectors are now :
 -----------------------------------------------------------------------------
  energy-cutoff  :      600.00
  volume of cell :       63.65
      direct lattice vectors                 reciprocal lattice vectors
     3.992618296 -0.000000000  0.000000000     0.250462209  0.000000000  0.000000000
     0.000000000  3.992618296  0.000000000     0.000000000  0.250462209 -0.000000000
     0.000000000  0.000000000  3.992618296    -0.000000000  0.000000000  0.250462209
  length of vectors
     3.992618296  3.992618296  3.992618296     0.250462209  0.250462209  0.250462209

VASP's OUTCAR for SnPd3, relaxed in r2SCAN+rVV10
  FREE ENERGIE OF THE ION-ELECTRON SYSTEM (eV)
  ---------------------------------------------------
  free  energy   TOTEN  =       -89.59997072 eV
  energy  without entropy=      -89.59630420  energy(sigma->0) =      -89.59813746
  in kB     -10.14027   -10.14027   -10.14027     0.00000     0.00000    -0.00000
  external pressure =      -10.14 kB  Pullay stress =        0.00 kB
 VOLUME and BASIS-vectors are now :
 -----------------------------------------------------------------------------
  energy-cutoff  :      600.00
  volume of cell :       63.43
      direct lattice vectors                 reciprocal lattice vectors
     3.988000675 -0.000000000  0.000000000     0.250752214  0.000000000  0.000000000
     0.000000000  3.988000675  0.000000000     0.000000000  0.250752214 -0.000000000
     0.000000000  0.000000000  3.988000675    -0.000000000  0.000000000  0.250752214
  length of vectors
     3.988000675  3.988000675  3.988000675     0.250752214  0.250752214  0.250752214

VASP's OUTCAR for PdCl2, relaxed in r2SCAN+D3(BJ)
  FREE ENERGIE OF THE ION-ELECTRON SYSTEM (eV)
  ---------------------------------------------------
  free  energy   TOTEN  =       -71.88373715 eV
  energy  without entropy=      -71.88373715  energy(sigma->0) =      -71.88373715
 Edisp (eV)   -0.79049
  in kB      -3.05671    -2.77302    -2.72930     0.00000     0.00000    -0.09333
  external pressure =       -2.85 kB  Pullay stress =        0.00 kB
 VOLUME and BASIS-vectors are now :
 -----------------------------------------------------------------------------
  energy-cutoff  :      600.00
  volume of cell :      131.30
      direct lattice vectors                 reciprocal lattice vectors
    -0.000000000 -3.874830045  0.000000000     0.000000000 -0.258075835  0.000000000
    -5.515694199 -0.000000000 -0.011794863    -0.181176872  0.000000000 -0.057972720
     1.964374125  0.000000000 -6.139079826     0.000348091 -0.000000000 -0.162779480
  length of vectors
     3.874830045  5.515706810  6.445701421     0.258075835  0.190225905  0.162779852

VASP's OUTCAR for PdCl2, relaxed in r2SCAN+D4
  FREE ENERGIE OF THE ION-ELECTRON SYSTEM (eV)
  ---------------------------------------------------
  free  energy   TOTEN  =       -71.74950086 eV
  energy  without entropy=      -71.74950086  energy(sigma->0) =      -71.74950086
  Edisp (eV):   -0.64768
  in kB      -2.92964    -2.64807    -2.64367     0.00000     0.00000    -0.07550
  external pressure =       -2.74 kB  Pullay stress =        0.00 kB
 VOLUME and BASIS-vectors are now :
 -----------------------------------------------------------------------------
  energy-cutoff  :      600.00
  volume of cell :      132.84
      direct lattice vectors                 reciprocal lattice vectors
    -0.000000000 -3.896210369  0.000000000     0.000000000 -0.256659653  0.000000000
    -5.548179895 -0.000000000 -0.018430117    -0.180047491  0.000000000 -0.057738687
     1.968629144  0.000000000 -6.138808371     0.000540544 -0.000000000 -0.162724719
  length of vectors
     3.896210369  5.548210506  6.446740953     0.256659653  0.189078965  0.162725617

VASP's OUTCAR for PdCl2, relaxed in r2SCAN+rVV10
  FREE ENERGIE OF THE ION-ELECTRON SYSTEM (eV)
  ---------------------------------------------------
  free  energy   TOTEN  =       -69.29594244 eV
  energy  without entropy=      -69.29594244  energy(sigma->0) =      -69.29594244
  in kB      -2.82845    -2.73472    -2.59978     0.00000     0.00000     0.23977
  external pressure =       -2.72 kB  Pullay stress =        0.00 kB
 VOLUME and BASIS-vectors are now :
 -----------------------------------------------------------------------------
  energy-cutoff  :      600.00
  volume of cell :      129.93
      direct lattice vectors                 reciprocal lattice vectors
    -0.000000000 -3.836384327  0.000000000     0.000000000 -0.260662101  0.000000000
    -5.513643927 -0.000000000  0.006944938    -0.181441492  0.000000000 -0.058140330
     1.969041824  0.000000000 -6.144889226    -0.000205065  0.000000000 -0.162802574
  length of vectors
     3.836384327  5.513648301  6.452657538     0.260662101  0.190529035  0.162802703

VASP's OUTCAR for Li2SnCl6, relaxed in r2SCAN+D3(BJ)
  FREE ENERGIE OF THE ION-ELECTRON SYSTEM (eV)
  ---------------------------------------------------
  free  energy   TOTEN  =      -168.51713002 eV
  energy  without entropy=     -168.51713002  energy(sigma->0) =     -168.51713002
 Edisp (eV)   -1.81935
  in kB      -0.44959    -0.36640    -0.41309     0.00000     0.00000     0.00000
  external pressure =       -0.41 kB  Pullay stress =        0.00 kB
 VOLUME and BASIS-vectors are now :
 -----------------------------------------------------------------------------
  energy-cutoff  :      600.00
  volume of cell :      395.87
      direct lattice vectors                 reciprocal lattice vectors
     5.877823255  0.000000000  0.000000000     0.170131009  0.000000000  0.000000000
     0.000000000  6.298447613  0.000000000     0.000000000  0.158769281  0.000000000
     0.000000000  0.000000000 10.693196877     0.000000000  0.000000000  0.093517403
  length of vectors
     5.877823255  6.298447613 10.693196877     0.170131009  0.158769281  0.093517403

VASP's OUTCAR for Li2SnCl6, relaxed in r2SCAN+D4
  FREE ENERGIE OF THE ION-ELECTRON SYSTEM (eV)
  ---------------------------------------------------
  free  energy   TOTEN  =      -167.96082568 eV
  energy  without entropy=     -167.96082568  energy(sigma->0) =     -167.96082568
  Edisp (eV):   -1.24770
  in kB       0.11183     0.19449    -0.13560     0.00000     0.00000     0.00000
  external pressure =        0.06 kB  Pullay stress =        0.00 kB
 VOLUME and BASIS-vectors are now :
 -----------------------------------------------------------------------------
  energy-cutoff  :      600.00
  volume of cell :      399.52
      direct lattice vectors                 reciprocal lattice vectors
     5.904315152  0.000000000  0.000000000     0.169367653  0.000000000  0.000000000
     0.000000000  6.315351600  0.000000000     0.000000000  0.158344311  0.000000000
     0.000000000  0.000000000 10.714509060     0.000000000  0.000000000  0.093331388
  length of vectors
     5.904315152  6.315351600 10.714509060     0.169367653  0.158344311  0.093331388

VASP's OUTCAR for Li2SnCl6, relaxed in r2SCAN+rVV10
  FREE ENERGIE OF THE ION-ELECTRON SYSTEM (eV)
  ---------------------------------------------------
  free  energy   TOTEN  =      -162.99550398 eV
  energy  without entropy=     -162.99550398  energy(sigma->0) =     -162.99550398
  in kB      -0.31503    -0.38800    -0.10340     0.00000     0.00000     0.00000
  external pressure =       -0.27 kB  Pullay stress =        0.00 kB
 VOLUME and BASIS-vectors are now :
 -----------------------------------------------------------------------------
  energy-cutoff  :      600.00
  volume of cell :      395.66
      direct lattice vectors                 reciprocal lattice vectors
     5.879348382  0.000000000  0.000000000     0.170086876  0.000000000  0.000000000
     0.000000000  6.300186541  0.000000000     0.000000000  0.158725459  0.000000000
     0.000000000  0.000000000 10.681631010     0.000000000  0.000000000  0.093618662
  length of vectors
     5.879348382  6.300186541 10.681631010     0.170086876  0.158725459  0.093618662

VASP's OUTCAR for SnCl4, relaxed in r2SCAN+D3(BJ)
  FREE ENERGIE OF THE ION-ELECTRON SYSTEM (eV)
  ---------------------------------------------------
  free  energy   TOTEN  =      -109.83662490 eV
  energy  without entropy=     -109.83662490  energy(sigma->0) =     -109.83662490
 Edisp (eV)   -0.87989
  in kB      -0.24091    -0.17188    -0.16554    -0.00000    -0.00000    -0.02101
  external pressure =       -0.19 kB  Pullay stress =        0.00 kB
 VOLUME and BASIS-vectors are now :
 -----------------------------------------------------------------------------
  energy-cutoff  :      600.00
  volume of cell :      302.87
      direct lattice vectors                 reciprocal lattice vectors
    -0.000000000 -5.365141348 -0.000000000    -0.083921464 -0.186388379 -0.041908300
    -5.959808285  2.682570674  0.003718571    -0.167777056  0.000000000  0.021759169
    -1.228316655  2.682570674 -9.471103929    -0.000065873  0.000000000 -0.105575770
  length of vectors
     5.365141348  6.535710677  9.920017987     0.208661797  0.169182156  0.105575790

VASP's OUTCAR for SnCl4, relaxed in r2SCAN+D4
  FREE ENERGIE OF THE ION-ELECTRON SYSTEM (eV)
  ---------------------------------------------------
  free  energy   TOTEN  =      -109.73971935 eV
  energy  without entropy=     -109.73971935  energy(sigma->0) =     -109.73971935
  Edisp (eV):   -0.77151
  in kB      -0.36319    -0.30628    -0.28234    -0.00000    -0.00000    -0.03913
  external pressure =       -0.32 kB  Pullay stress =        0.00 kB
 VOLUME and BASIS-vectors are now :
 -----------------------------------------------------------------------------
  energy-cutoff  :      600.00
  volume of cell :      307.11
      direct lattice vectors                 reciprocal lattice vectors
    -0.000000000 -5.398094729 -0.000000000    -0.083743412 -0.185250547 -0.041762075
    -5.975087828  2.699047364  0.008961216    -0.167329312  0.000000000  0.021499567
    -1.223169442  2.699047364 -9.519824385    -0.000157511  0.000000000 -0.105023717
  length of vectors
     5.398094729  6.556417584  9.970358894     0.207544682  0.168704861  0.105023835

VASP's OUTCAR for SnCl4, relaxed in r2SCAN+rVV10
  FREE ENERGIE OF THE ION-ELECTRON SYSTEM (eV)
  ---------------------------------------------------
  free  energy   TOTEN  =      -106.20711410 eV
  energy  without entropy=     -106.20711410  energy(sigma->0) =     -106.20711410
  in kB      -0.24745    -0.14012    -0.21924    -0.00000     0.00000     0.06976
  external pressure =       -0.20 kB  Pullay stress =        0.00 kB
 VOLUME and BASIS-vectors are now :
 -----------------------------------------------------------------------------
  energy-cutoff  :      600.00
  volume of cell :      293.99
      direct lattice vectors                 reciprocal lattice vectors
     0.000000000 -5.292764482  0.000000000    -0.084341402 -0.188937181 -0.042507975
    -5.919110717  2.646382241 -0.018206058    -0.169010577  0.000000000  0.021548777
    -1.196921350  2.646382241 -9.387649674     0.000327773 -0.000000000 -0.106564726
  length of vectors
     5.292764482  6.483790720  9.826694566     0.211228924  0.170378769  0.106565230

VASP's OUTCAR for SnPd5, relaxed in r2SCAN+D3(BJ)
  FREE ENERGIE OF THE ION-ELECTRON SYSTEM (eV)
  ---------------------------------------------------
  free  energy   TOTEN  =      -272.27255468 eV
  energy  without entropy=     -272.23871287  energy(sigma->0) =     -272.25563378
 Edisp (eV)   -3.67837
  in kB     -10.66180   -15.17483   -11.74490     0.00000     0.00000     0.00000
  external pressure =      -12.53 kB  Pullay stress =        0.00 kB
 VOLUME and BASIS-vectors are now :
 -----------------------------------------------------------------------------
  energy-cutoff  :      600.00
  volume of cell :      184.62
      direct lattice vectors                 reciprocal lattice vectors
     2.824597330 -3.830057736  0.000000000     0.177016382 -0.130546335  0.000000000
     2.824597330  3.830057736  0.000000000     0.177016382  0.130546335 -0.000000000
     0.000000000  0.000000000  8.532677657    -0.000000000  0.000000000  0.117196505
  length of vectors
     4.758959165  4.758959165  8.532677657     0.219948051  0.219948051  0.117196505

VASP's OUTCAR for SnPd5, relaxed in r2SCAN+D4
  FREE ENERGIE OF THE ION-ELECTRON SYSTEM (eV)
  ---------------------------------------------------
  free  energy   TOTEN  =      -270.70739802 eV
  energy  without entropy=     -270.67349006  energy(sigma->0) =     -270.69044404
  Edisp (eV):   -2.08991
  in kB     -10.97654   -15.51748   -12.06249     0.00000     0.00000     0.00000
  external pressure =      -12.85 kB  Pullay stress =        0.00 kB
 VOLUME and BASIS-vectors are now :
 -----------------------------------------------------------------------------
  energy-cutoff  :      600.00
  volume of cell :      186.33
      direct lattice vectors                 reciprocal lattice vectors
     2.833165108 -3.840836747  0.000000000     0.176481067 -0.130179967  0.000000000
     2.833165108  3.840836747  0.000000000     0.176481067  0.130179967  0.000000000
     0.000000000  0.000000000  8.561589402     0.000000000  0.000000000  0.116800743
  length of vectors
     4.772719502  4.772719502  8.561589402     0.219299773  0.219299773  0.116800743

VASP's OUTCAR for SnPd5, relaxed in r2SCAN+rVV10
  FREE ENERGIE OF THE ION-ELECTRON SYSTEM (eV)
  ---------------------------------------------------
  free  energy   TOTEN  =      -263.71805918 eV
  energy  without entropy=     -263.68369434  energy(sigma->0) =     -263.70087676
  in kB     -10.49252   -14.94709   -11.53822     0.00000    -0.00000     0.00000
  external pressure =      -12.33 kB  Pullay stress =        0.00 kB
 VOLUME and BASIS-vectors are now :
 -----------------------------------------------------------------------------
  energy-cutoff  :      600.00
  volume of cell :      185.61
      direct lattice vectors                 reciprocal lattice vectors
     2.829491052 -3.835699888  0.000000000     0.176710225 -0.130354307  0.000000000
     2.829491052  3.835699888  0.000000000     0.176710225  0.130354307 -0.000000000
     0.000000000  0.000000000  8.550894247    -0.000000000  0.000000000  0.116946833
  length of vectors
     4.766404646  4.766404646  8.550894247     0.219587679  0.219587679  0.116946833

VASP's OUTCAR for LiCl, relaxed in r2SCAN+D3(BJ)
  FREE ENERGIE OF THE ION-ELECTRON SYSTEM (eV)
  ---------------------------------------------------
  free  energy   TOTEN  =       -14.54370621 eV
  energy  without entropy=      -14.54370621  energy(sigma->0) =      -14.54370621
 Edisp (eV)   -0.21995
  in kB      -0.43198    -0.43198    -0.43198     0.00000     0.00000    -0.00000
  external pressure =       -0.43 kB  Pullay stress =        0.00 kB
 VOLUME and BASIS-vectors are now :
 -----------------------------------------------------------------------------
  energy-cutoff  :      600.00
  volume of cell :       32.50
      direct lattice vectors                 reciprocal lattice vectors
     0.000000000  2.532977416  2.532977416    -0.197396154  0.197396154  0.197396154
     2.532977416 -0.000000000  2.532977416     0.197396154 -0.197396154  0.197396154
     2.532977416  2.532977416 -0.000000000     0.197396154  0.197396154 -0.197396154
  length of vectors
     3.582171015  3.582171015  3.582171015     0.341900168  0.341900168  0.341900168

VASP's OUTCAR for LiCl, relaxed in r2SCAN+D4
  FREE ENERGIE OF THE ION-ELECTRON SYSTEM (eV)
  ---------------------------------------------------
  free  energy   TOTEN  =       -14.42363441 eV
  energy  without entropy=      -14.42363441  energy(sigma->0) =      -14.42363441
  Edisp (eV):   -0.09738
  in kB       0.04583     0.04583     0.04583    -0.00000     0.00000     0.00000
  external pressure =        0.05 kB  Pullay stress =        0.00 kB
 VOLUME and BASIS-vectors are now :
 -----------------------------------------------------------------------------
  energy-cutoff  :      600.00
  volume of cell :       33.07
      direct lattice vectors                 reciprocal lattice vectors
     0.000000000  2.547721435  2.547721435    -0.196253795  0.196253795  0.196253795
     2.547721435 -0.000000000  2.547721435     0.196253795 -0.196253795  0.196253795
     2.547721435  2.547721435 -0.000000000     0.196253795  0.196253795 -0.196253795
  length of vectors
     3.603022207  3.603022207  3.603022207     0.339921544  0.339921544  0.339921544

VASP's OUTCAR for LiCl, relaxed in r2SCAN+rVV10
  FREE ENERGIE OF THE ION-ELECTRON SYSTEM (eV)
  ---------------------------------------------------
  free  energy   TOTEN  =       -14.04105166 eV
  energy  without entropy=      -14.04105166  energy(sigma->0) =      -14.04105166
  in kB      -0.52013    -0.52013    -0.52013     0.00000     0.00000    -0.00000
  external pressure =       -0.52 kB  Pullay stress =        0.00 kB
 VOLUME and BASIS-vectors are now :
 -----------------------------------------------------------------------------
  energy-cutoff  :      600.00
  volume of cell :       32.86
      direct lattice vectors                 reciprocal lattice vectors
     0.000000000  2.542184794  2.542184794    -0.196681217  0.196681217  0.196681217
     2.542184794 -0.000000000  2.542184794     0.196681217 -0.196681217  0.196681217
     2.542184794  2.542184794 -0.000000000     0.196681217  0.196681217 -0.196681217
  length of vectors
     3.595192214  3.595192214  3.595192214     0.340661861  0.340661861  0.340661861

VASP's OUTCAR for Sn2Pd13, relaxed in r2SCAN+D3(BJ)
  FREE ENERGIE OF THE ION-ELECTRON SYSTEM (eV)
  ---------------------------------------------------
  free  energy   TOTEN  =      -337.82232112 eV
  energy  without entropy=     -337.76119483  energy(sigma->0) =     -337.79175797
 Edisp (eV)   -4.63943
  in kB     -15.77703   -12.44265    -8.78481     0.09650    -0.80685    -0.77285
  external pressure =      -12.33 kB  Pullay stress =        0.00 kB
 VOLUME and BASIS-vectors are now :
 -----------------------------------------------------------------------------
  energy-cutoff  :      600.00
  volume of cell :      228.16
      direct lattice vectors                 reciprocal lattice vectors
     4.807244440  0.000034642  0.000775083     0.208007684  0.028682983  0.071247497
    -0.851928283  6.178932615 -0.000317081    -0.000008365  0.161841388  0.044646845
    -2.338686857 -2.119035439  7.680902699    -0.000020990  0.000003787  0.130187684
  length of vectors
     4.807244502  6.237386485  8.303976980     0.221734337  0.167886794  0.130187686

VASP's OUTCAR for Sn2Pd13, relaxed in r2SCAN+D4
  FREE ENERGIE OF THE ION-ELECTRON SYSTEM (eV)
  ---------------------------------------------------
  free  energy   TOTEN  =      -335.81364024 eV
  energy  without entropy=     -335.75203089  energy(sigma->0) =     -335.78283557
  Edisp (eV):   -2.59906
  in kB     -15.67954   -12.28347    -8.90945     0.07987    -0.80335    -0.75211
  external pressure =      -12.29 kB  Pullay stress =        0.00 kB
 VOLUME and BASIS-vectors are now :
 -----------------------------------------------------------------------------
  energy-cutoff  :      600.00
  volume of cell :      230.34
      direct lattice vectors                 reciprocal lattice vectors
     4.822714589 -0.000206236  0.001315418     0.207333962  0.028594986  0.070983707
    -0.854979622  6.197465465  0.000702606    -0.000005230  0.161350521  0.044470215
    -2.345247682 -2.123872469  7.705734484    -0.000035393 -0.000019593  0.129757310
  length of vectors
     4.822714772  6.256162469  8.330027905     0.221006180  0.167366636  0.129757317

VASP's OUTCAR for Sn2Pd13, relaxed in r2SCAN+rVV10
  FREE ENERGIE OF THE ION-ELECTRON SYSTEM (eV)
  ---------------------------------------------------
  free  energy   TOTEN  =      -327.06130783 eV
  energy  without entropy=     -326.99907676  energy(sigma->0) =     -327.03019230
  in kB     -15.14550   -11.65858    -8.09577     0.11252    -0.79636    -0.64605
  external pressure =      -11.63 kB  Pullay stress =        0.00 kB
 VOLUME and BASIS-vectors are now :
 -----------------------------------------------------------------------------
  energy-cutoff  :      600.00
  volume of cell :      229.44
      direct lattice vectors                 reciprocal lattice vectors
     4.816761923  0.001122336 -0.008468731     0.207726198  0.028623025  0.070820973
    -0.855093726  6.191062143  0.005908442     0.000040938  0.161486181  0.044685344
    -2.330522131 -2.129039565  7.696167205     0.000228547 -0.000092479  0.129978432
  length of vectors
     4.816769498  6.249837650  8.318361168     0.221325690  0.167554673  0.129978665

VASP's OUTCAR for SnCl4 gas, relaxed in r2SCAN+D3(BJ)
  FREE ENERGIE OF THE ION-ELECTRON SYSTEM (eV)
  ---------------------------------------------------
  free  energy   TOTEN  =       -54.35587480 eV
  energy  without entropy=      -54.35587480  energy(sigma->0) =      -54.35587480
 Edisp (eV)   -0.06531
  in kB      -0.02018    -0.02267    -0.02231     0.00090     0.00004     0.00011
  external pressure =       -0.02 kB  Pullay stress =        0.00 kB
 VOLUME and BASIS-vectors are now :
 -----------------------------------------------------------------------------
  energy-cutoff  :      600.00
  volume of cell :     3090.46
      direct lattice vectors                 reciprocal lattice vectors
    14.074610000  0.000000000  0.000000000     0.071049926 -0.000000000 -0.000000000
     0.000000000 14.603140000 -0.000000000     0.000000000  0.068478423 -0.000000000
     0.000000000  0.000000000 15.036290000    -0.000000000  0.000000000  0.066505767
  length of vectors
    14.074610000 14.603140000 15.036290000     0.071049926  0.068478423  0.066505767

VASP's OUTCAR for SnCl4 gas, relaxed in r2SCAN+D4
  FREE ENERGIE OF THE ION-ELECTRON SYSTEM (eV)
  ---------------------------------------------------
  free  energy   TOTEN  =       -54.34858144 eV
  energy  without entropy=      -54.34858144  energy(sigma->0) =      -54.34858144
  Edisp (eV):   -0.05802
  in kB      -0.02159    -0.02411    -0.02366     0.00093     0.00005     0.00002
  external pressure =       -0.02 kB  Pullay stress =        0.00 kB
 VOLUME and BASIS-vectors are now :
 -----------------------------------------------------------------------------
  energy-cutoff  :      600.00
  volume of cell :     3090.46
      direct lattice vectors                 reciprocal lattice vectors
    14.074610000  0.000000000  0.000000000     0.071049926 -0.000000000 -0.000000000
     0.000000000 14.603140000 -0.000000000     0.000000000  0.068478423 -0.000000000
     0.000000000  0.000000000 15.036290000    -0.000000000  0.000000000  0.066505767
  length of vectors
    14.074610000 14.603140000 15.036290000     0.071049926  0.068478423  0.066505767

VASP's OUTCAR for SnCl4 gas, relaxed in r2SCAN+rVV10
  FREE ENERGIE OF THE ION-ELECTRON SYSTEM (eV)
  ---------------------------------------------------
  free  energy   TOTEN  =       -52.49651389 eV
  energy  without entropy=      -52.49651389  energy(sigma->0) =      -52.49651389
  in kB      -0.00175    -0.00475    -0.00671    -0.00004     0.00054    -0.00052
  external pressure =       -0.00 kB  Pullay stress =        0.00 kB
 VOLUME and BASIS-vectors are now :
 -----------------------------------------------------------------------------
  energy-cutoff  :      600.00
  volume of cell :     3090.46
      direct lattice vectors                 reciprocal lattice vectors
    14.074610000  0.000000000  0.000000000     0.071049926 -0.000000000 -0.000000000
     0.000000000 14.603140000 -0.000000000     0.000000000  0.068478423 -0.000000000
     0.000000000  0.000000000 15.036290000    -0.000000000  0.000000000  0.066505767
  length of vectors
    14.074610000 14.603140000 15.036290000     0.071049926  0.068478423  0.066505767

VASP's OUTCAR for Pd, relaxed in r2SCAN+D3(BJ)
  FREE ENERGIE OF THE ION-ELECTRON SYSTEM (eV)
  ---------------------------------------------------
  free  energy   TOTEN  =       -21.79887485 eV
  energy  without entropy=      -21.78905787  energy(sigma->0) =      -21.79396636
 Edisp (eV)   -0.31788
  in kB     -13.22201   -13.22201   -13.22201     0.00000     0.00000    -0.00000
  external pressure =      -13.22 kB  Pullay stress =        0.00 kB
 VOLUME and BASIS-vectors are now :
 -----------------------------------------------------------------------------
  energy-cutoff  :      600.00
  volume of cell :       14.66
      direct lattice vectors                 reciprocal lattice vectors
     0.000000000  1.942315472  1.942315472    -0.257424711  0.257424711  0.257424711
     1.942315472 -0.000000000  1.942315472     0.257424711 -0.257424711  0.257424711
     1.942315472  1.942315472 -0.000000000     0.257424711  0.257424711 -0.257424711
  length of vectors
     2.746848883  2.746848883  2.746848883     0.445872679  0.445872679  0.445872679

VASP's OUTCAR for Pd, relaxed in r2SCAN+D4
  FREE ENERGIE OF THE ION-ELECTRON SYSTEM (eV)
  ---------------------------------------------------
  free  energy   TOTEN  =       -21.65164275 eV
  energy  without entropy=      -21.64159359  energy(sigma->0) =      -21.64661817
  Edisp (eV):   -0.16838
  in kB     -13.38636   -13.38636   -13.38636     0.00000    -0.00000     0.00000
  external pressure =      -13.39 kB  Pullay stress =        0.00 kB
 VOLUME and BASIS-vectors are now :
 -----------------------------------------------------------------------------
  energy-cutoff  :      600.00
  volume of cell :       14.80
      direct lattice vectors                 reciprocal lattice vectors
     0.000000000  1.948746904  1.948746904    -0.256575135  0.256575135  0.256575135
     1.948746904 -0.000000000  1.948746904     0.256575135 -0.256575135  0.256575135
     1.948746904  1.948746904 -0.000000000     0.256575135  0.256575135 -0.256575135
  length of vectors
     2.755944302  2.755944302  2.755944302     0.444401170  0.444401170  0.444401170

VASP's OUTCAR for Pd, relaxed in r2SCAN+rVV10
  FREE ENERGIE OF THE ION-ELECTRON SYSTEM (eV)
  ---------------------------------------------------
  free  energy   TOTEN  =       -21.06529915 eV
  energy  without entropy=      -21.05541116  energy(sigma->0) =      -21.06035515
  in kB     -13.07589   -13.07589   -13.07589    -0.00000    -0.00000     0.00000
  external pressure =      -13.08 kB  Pullay stress =        0.00 kB
 VOLUME and BASIS-vectors are now :
 -----------------------------------------------------------------------------
  energy-cutoff  :      600.00
  volume of cell :       14.73
      direct lattice vectors                 reciprocal lattice vectors
     0.000000000  1.945604809  1.945604809    -0.256989496  0.256989496  0.256989496
     1.945604809  0.000000000  1.945604809     0.256989496 -0.256989496  0.256989496
     1.945604809  1.945604809  0.000000000     0.256989496  0.256989496 -0.256989496
  length of vectors
     2.751500708  2.751500708  2.751500708     0.445118865  0.445118865  0.445118865
